# A search for the first reaction for F2-1: Sn4B6Pb5O18

Its self-consistent runs, the preliminary ones and those for corrections included. Energies and band edges depend on the cutoff and k-points, and different programs and functionals share no zero
| Program | Functional | Cutoff (eV) | Cell | Å³/atom | k-points | Energy (eV) | Pressure (GPa) | Largest force (eV/Å) |
| --- | --- | --- | --- | --- | --- | --- | --- | --- |
| VASP | r2scan+rvv10 (spin) | 500 | Sn2O4 | 12.091 | 15 | −83.33456 |  | 0.0493 |
| VASP | r2scan+rvv10 | 600 | Sn2O4 | 12.034 | 12 | −83.33603 | −0.226 | 0.0032 |
| VASP | r2scan+rvv10 | 600 | Sn2O4 | 12.034 | 42 | −83.34061 | −0.148 | 0.0051 |
| VASP | r2scan+rvv10 (spin) | 500 | B8Pb2O14 | 8.556 | 12 | −309.50372 |  | 0.0925 |
| VASP | r2scan+rvv10 | 600 | B8Pb2O14 | 8.488 | 8 | −309.50753 | 0.022 | 0.0172 |
| VASP | r2scan+rvv10 | 600 | B8Pb2O14 | 8.488 | 27 | −309.50671 | 0.007 | 0.0167 |
| VASP | r2scan+rvv10 (spin) | 500 | Pb4Au2 | 26.460 | 9 | −321.52851 |  | 0.0801 |
| VASP | r2scan+rvv10 | 600 | Pb4Au2 | 25.813 | 9 | −321.51322 | 0.031 | 0.0026 |
| VASP | r2scan+rvv10 (spin) | 500 | Pb4Au2 | 25.813 | 27 | −321.57856 |  | 0.0595 |
| VASP | r2scan+rvv10 | 500 | Pb4Au2 | 25.813 | 27 | −321.57855 |  | 0.0562 |
| VASP | r2scan+rvv10 | 600 | Pb4Au2 | 25.813 | 40 | −321.57138 | −0.136 | 0.0571 |
| VASP | r2scan+rvv10 (spin) | 500 | Sn2Au2 | 22.968 | 15 | −147.99430 |  | 0.0000 |
| VASP | r2scan+rvv10 | 600 | Sn2Au2 | 22.667 | 15 | −148.01458 | −0.021 | 0.0000 |
| VASP | r2scan+rvv10 (spin) | 500 | Sn2Au2 | 22.667 | 40 | −148.02813 |  | 0.0000 |
| VASP | r2scan+rvv10 | 500 | Sn2Au2 | 22.667 | 40 | −148.02812 |  | 0.0000 |
| VASP | r2scan+rvv10 | 600 | Sn2Au2 | 22.667 | 114 | −148.02809 | 0.125 | 0.0000 |
| VASP | r2scan+rvv10 (spin) | 500 | Pb12Au4 | 27.610 | 6 | −865.30427 |  | 0.0974 |
| VASP | r2scan+rvv10 | 600 | Pb12Au4 | 26.959 | 8 | −865.52118 | 0.000 | 0.0027 |
| VASP | r2scan+rvv10 | 600 | Pb12Au4 | 27.071 | 10 | −865.42993 | −0.008 | 0.0070 |
| VASP | r2scan+rvv10 | 600 | Pb12Au4 | 26.949 | 8 | −865.52080 | 0.018 | 0.0076 |
| VASP | r2scan+rvv10 | 600 | Pb12Au4 | 27.077 | 10 | −865.42977 | −0.015 | 0.0104 |
| VASP | r2scan+rvv10 | 600 | Pb12Au4 | 26.939 | 8 | −865.52047 | 0.029 | 0.0242 |
| VASP | r2scan+rvv10 (spin) | 500 | Sn12Au8 | 24.667 | 6 | −689.21318 |  | 0.1731 |
| VASP | r2scan+rvv10 | 600 | Sn12Au8 | 24.018 | 8 | −689.66703 | 0.015 | 0.0069 |
| VASP | r2scan+rvv10 (spin) | 500 | Sn12Au8 | 24.018 | 18 | −689.51340 |  | 0.1457 |
| VASP | r2scan+rvv10 | 500 | Sn12Au8 | 24.018 | 18 | −689.51341 |  | 0.1456 |
| VASP | r2scan+rvv10 | 600 | Sn12Au8 | 24.018 | 27 | −689.51273 | 0.467 | 0.1449 |
| VASP | r2scan+rvv10 | 600 | Sn12Au8 | 24.110 | 27 | −689.61853 | 0.021 | 0.0170 |
| VASP | r2scan+rvv10 (spin) | 500 | Sn12O24 | 12.013 | 6 | −499.65001 |  | 0.0407 |
| VASP | r2scan+rvv10 | 600 | Sn12O24 | 11.934 | 6 | −499.66321 | 0.077 | 0.0116 |
| VASP | r2scan+rvv10 | 600 | Sn12O24 | 11.934 | 18 | −499.67824 | 0.048 | 0.0099 |
| VASP | r2scan+rvv10 (spin) | 500 | Sn2Pb4Au6 | 24.579 | 8 | −568.56322 |  | 0.0578 |
| VASP | r2scan+rvv10 | 600 | Sn2Pb4Au6 | 24.210 | 12 | −568.83859 | 0.000 | 0.0105 |
| VASP | r2scan+rvv10 (spin) | 500 | Sn2Pb4Au6 | 24.210 | 21 | −568.55017 |  | 0.0412 |
| VASP | r2scan+rvv10 | 500 | Sn2Pb4Au6 | 24.210 | 21 | −568.55018 |  | 0.0420 |
| VASP | r2scan+rvv10 | 600 | Sn2Pb4Au6 | 24.210 | 36 | −568.66666 | 0.207 | 0.0177 |
| VASP | r2scan+rvv10 | 600 | Sn2Pb4Au6 | 24.227 | 36 | −568.68315 | −0.040 | 0.0086 |
| VASP | r2scan+rvv10 (spin) | 500 | Pb8Au2 | 29.376 | 6 | −543.93208 |  | 0.0790 |
| VASP | r2scan+rvv10 | 600 | Pb8Au2 | 28.291 | 9 | −543.93798 | 0.027 | 0.0084 |
| VASP | r2scan+rvv10 | 600 | Pb8Au2 | 28.291 | 27 | −543.84386 | 0.099 | 0.0413 |
| VASP | r2scan+rvv10 (spin) | 500 | Pb2Au2 | 25.521 | 12 | −210.30363 |  | 0.0000 |
| VASP | r2scan+rvv10 | 600 | Pb2Au2 | 25.017 | 15 | −210.27939 | −0.046 | 0.0000 |
| VASP | r2scan+rvv10 (spin) | 500 | Pb2Au2 | 25.017 | 32 | −210.31976 |  | 0.0000 |
| VASP | r2scan+rvv10 | 500 | Pb2Au2 | 25.017 | 32 | −210.31976 |  | 0.0000 |
| VASP | r2scan+rvv10 | 600 | Pb2Au2 | 25.017 | 114 | −210.30923 | −0.040 | 0.0000 |
